# Powder patterns and thermal motion: TiMn2Se4O2, polymorph S11

DFT here is VASP in r²SCAN+rVV10.

The nominal charges in TiMn2Se4O2 are Ti +4, Mn +4, Se -2 and O -2.

Conventional cell of polymorph S11 at 300 K, from DFT's static cell and the learned potential's expansion by zero-point and thermal motion together
| Space group | a (Å) | b | c | α (°) | β | γ |
| --- | --- | --- | --- | --- | --- | --- |
| P1 | 5.331 | 6.955 | 9.832 | 76.9 | 82.0 | 89.3 |

Its highest X-ray peaks from 2θ = 3.1° to 70°, simulated for a wavelength of 1.5406 Å and lines 0.12° wide, each given by the reflection that adds the most at its top, and how far the learned potential's own cell would shift that
| h k l | d (Å) | 2θ (°) | Peak's height (highest = 100) | Shift in 2θ (°) |
| --- | --- | --- | --- | --- |
| 1 −1 1 | 3.802 | 23.38 | 28 | −0.13 |
| 0 1 3 | 3.151 | 28.30 | 98 | −0.02 |
| 0 2 −1 | 2.982 | 29.94 | 100 | 0.01 |
| 2 0 0 | 2.639 | 33.94 | 66 | −0.10 |
| 0 3 2 | 2.246 | 40.11 | 23 | 0.08 |
| 0 1 −4 | 2.094 | 43.17 | 23 | −0.09 |

Mean square displacements in S11 at 300 K, in the learned potential (Å²)
| O | Ti | Mn | Se |
| --- | --- | --- | --- |
| 0.0105 | 0.0086 | 0.0159 | 0.0136 |

Limits and warnings
Texture, absorption, anomalous scattering and diffuse scattering are left out.
The neutron pattern is the nuclei's alone, with no magnetic lines.
For Mn in S11 44% of the rms force isn't harmonic at 600 K, so that element's motion is rough from there.
No separate long-range electric term is added to the phonons, so the splitting of longitudinal from transverse optical modes is missing at Γ and rough near it.
Fluorescence from Mn would raise the background at this wavelength (copper Kα₁).
